# Searches of neighbouring compositions: Cs15Na3Nb2V2AsPO24

DFT here is VASP in r²SCAN+rVV10. “The potential” is a learned interatomic potential.

Cs10Na2NbVAsPO16, as DFT relaxed it:
P1; a 8.413, b 8.426, c 9.293, α 90.0, β 90.0, γ 90.6
Cs 0.054 0.516 0.067
Cs 0.761 0.319 0.313
Cs 0.259 0.807 0.820
Cs 0.460 0.107 0.067
Cs 0.760 0.804 0.310
Cs 0.258 0.807 0.314
Cs 0.070 0.122 0.567
Cs 0.759 0.804 0.823
Cs 0.453 0.505 0.567
Cs 0.761 0.318 0.820
Na 0.262 0.320 0.303
Na 0.262 0.320 0.831
Nb 0.519 0.057 0.567
V 0.006 0.569 0.567
As 0.001 0.057 0.067
P 0.512 0.569 0.067
O 0.694 0.539 0.066
O 0.802 0.086 0.067
O 0.090 0.487 0.719
O 0.435 0.493 0.930
O 0.484 0.750 0.067
O 0.032 0.858 0.066
O 0.436 0.492 0.203
O 0.089 0.487 0.414
O 0.482 0.840 0.567
O 0.039 0.769 0.567
O 0.085 0.141 0.216
O 0.431 0.146 0.402
O 0.735 0.092 0.566
O 0.806 0.535 0.567
O 0.431 0.147 0.730
O 0.084 0.143 0.918
Cs has 5 to 8 O at 2.83–3.46 Å; Na has 4 O at 2.25–2.28 Å; Nb has 4 O at 1.84–1.86 Å; V has 4 O at 1.70–1.73 Å; As has 4 O at 1.70 Å; P has 4 O at 1.55–1.56 Å.

The relaxation of Cs10Na2NbVAsPO16 on the coarser k-mesh, printed by the script:
step   energy/eV  volume/Å³  force/(eV/Å)  pressure/GPa  cycles
   1  -499.80556    658.496         0.308         0.251      11
   2  -499.77879    671.753        0.3089        -0.455      14
   3  -499.81858    659.087        0.0473         0.014      12
   4  -499.81863    658.705        0.0122         0.031      12

VASP's OSZICAR for Cs10Na2NbVAsPO16, on the final 3×3×3 k-mesh:
       N       E                     dE             d eps       ncg     rms          rms(c)
DAV:   1    -0.500594652754E+03   -0.50059E+03   -0.79008E+00  7280   0.220E+01    0.199E+01
DAV:   2    -0.500484657797E+03    0.10999E+00   -0.36044E+00  7832   0.195E+01    0.986E+00
DAV:   3    -0.500271089278E+03    0.21357E+00   -0.28806E+00  8016   0.205E+01    0.716E+00
DAV:   4    -0.499822148937E+03    0.44894E+00   -0.45592E-01  7856   0.648E+00    0.163E+00
DAV:   5    -0.499823896387E+03   -0.17475E-02   -0.12264E-01  8240   0.224E+00    0.132E+00
DAV:   6    -0.499821709975E+03    0.21864E-02   -0.79981E-03  7992   0.645E-01    0.553E-01
DAV:   7    -0.499821367818E+03    0.34216E-03   -0.16401E-03  7656   0.220E-01    0.288E-01
DAV:   8    -0.499821160393E+03    0.20742E-03   -0.60048E-04  7536   0.226E-01    0.499E-02
DAV:   9    -0.499821147719E+03    0.12674E-04   -0.11378E-04  6800   0.737E-02    0.461E-02
DAV:  10    -0.499821139350E+03    0.83693E-05   -0.13586E-05  4400   0.500E-02
   1 F= -.49982114E+03 E0= -.49982114E+03  d E =-.222409E-36

Cs7NaNbVAsPO14, as DFT relaxed it:
Cm; a 11.146, b 6.356, c 15.215, α 90.0, β 94.6, γ 90.0
Cs 2a 0.524 0.500 0.991
Cs 2a 0.509 0.500 0.259
Cs 2a 0.053 0.000 0.746
Cs 2a 0.371 0.000 0.897
Cs 2a 0.207 0.500 0.418
Cs 2a 0.181 0.500 0.091
Cs 2a 0.380 0.000 0.594
Na 2a 0.528 0.500 0.515
Nb 2a 0.211 0.500 0.653
V 2a 0.381 0.000 0.367
As 2a 0.354 0.000 0.142
P 2a 0.177 0.500 0.841
O 2a 0.205 0.000 0.144
O 2a 0.294 0.500 0.788
O 4b 0.141 0.266 0.603
O 2a 0.360 0.500 0.609
O 4b 0.407 0.217 0.095
O 2a 0.421 0.000 0.251
O 4b 0.443 0.218 0.415
O 2a 0.233 0.000 0.378
O 4b 0.171 0.302 0.897
O 2a 0.078 0.500 0.762
Cs has 5 to 10 O at 2.80–3.56 Å; Na has 5 O at 2.44–2.49 Å; Nb has 4 O at 1.82–2.17 Å, not counting longer bonds; V has 4 O at 1.67–1.85 Å; As has 4 O at 1.67–1.76 Å; P has 4 O at 1.52–1.59 Å.

The relaxation of Cs7NaNbVAsPO14 on the coarser k-mesh, printed by the script:
step   energy/eV  volume/Å³  force/(eV/Å)  pressure/GPa  cycles
   1  -393.95942    538.015        0.5384         0.288      11
   2  -393.94332    527.322        0.5258         0.891      14
   3  -393.97591    536.756        0.0953         0.056      15
   4  -393.97588    537.235         0.034        -0.048      12

VASP's OSZICAR for Cs7NaNbVAsPO14, on the final 4×4×2 k-mesh:
       N       E                     dE             d eps       ncg     rms          rms(c)
DAV:   1    -0.396961822319E+03   -0.39696E+03   -0.10502E+01  9184   0.415E+01    0.213E+01
DAV:   2    -0.395955484956E+03    0.10063E+01   -0.10913E+01  9680   0.400E+01    0.147E+01
DAV:   3    -0.394701950286E+03    0.12535E+01   -0.84939E+00  9912   0.456E+01    0.812E+00
DAV:   4    -0.393978110377E+03    0.72384E+00   -0.10755E+00  9560   0.110E+01    0.168E+00
DAV:   5    -0.393977172330E+03    0.93805E-03   -0.15463E-01 10040   0.267E+00    0.123E+00
DAV:   6    -0.393977359651E+03   -0.18732E-03   -0.14490E-02  9648   0.976E-01    0.522E-01
DAV:   7    -0.393977439607E+03   -0.79956E-04   -0.57684E-03 10112   0.826E-01    0.387E-01
DAV:   8    -0.393976794355E+03    0.64525E-03   -0.14729E-03  9984   0.434E-01    0.133E-01
DAV:   9    -0.393976797748E+03   -0.33933E-05   -0.24002E-04  8952   0.161E-01    0.861E-02
DAV:  10    -0.393976728327E+03    0.69421E-04   -0.11428E-04  8296   0.136E-01    0.616E-02
DAV:  11    -0.393976725805E+03    0.25227E-05   -0.83754E-06  5020   0.309E-02
   1 F= -.39397673E+03 E0= -.39397673E+03  d E =-.473481E-11

Cs4As2O7, as DFT relaxed it:
C2; a 10.846, b 6.826, c 7.719, α 90.0, β 105.2, γ 90.0
Cs 4c 0.327 0.988 0.796
Cs 2a 0.500 0.500 0.000
Cs 2b 0.500 0.505 0.500
As 4c 0.371 0.002 0.304
O 4c 0.239 0.035 0.371
O 4c 0.415 0.200 0.206
O 4c 0.373 0.799 0.183
O 2b 0.500 0.949 0.500
Cs has 6 to 9 O at 2.89–3.47 Å; As has 4 O at 1.67–1.80 Å.

The relaxation of Cs4As2O7 on the coarser k-mesh, printed by the script:
step   energy/eV  volume/Å³  force/(eV/Å)  pressure/GPa  cycles
   1  -198.05461    283.391        0.0505        -0.747      11
   2  -198.07388     277.76        0.0561        -0.167      12
   3  -198.07785     275.08         0.032         0.101      12
   4  -198.07749    275.078         0.031         0.017      12
   5  -198.07965    275.727        0.0089        -0.004      11

VASP's OSZICAR for Cs4As2O7, on the final 4×4×3 k-mesh:
       N       E                     dE             d eps       ncg     rms          rms(c)
DAV:   1    -0.198090086309E+03   -0.19809E+03   -0.25713E+00  3104   0.138E+01    0.288E+00
DAV:   2    -0.198082677101E+03    0.74092E-02   -0.21949E-01  3424   0.365E+00    0.186E+00
DAV:   3    -0.198082355397E+03    0.32170E-03   -0.72503E-02  3848   0.160E+00    0.487E-01
DAV:   4    -0.198079726700E+03    0.26287E-02   -0.19207E-02  3936   0.131E+00    0.273E-01
DAV:   5    -0.198079913253E+03   -0.18655E-03   -0.13965E-03  3232   0.270E-01    0.135E-01
DAV:   6    -0.198079954871E+03   -0.41618E-04   -0.22838E-04  3744   0.136E-01    0.764E-02
DAV:   7    -0.198079933758E+03    0.21113E-04   -0.15046E-04  3928   0.114E-01    0.218E-02
DAV:   8    -0.198079925968E+03    0.77905E-05   -0.63705E-05  3752   0.554E-02    0.810E-03
DAV:   9    -0.198079925328E+03    0.63979E-06   -0.57883E-06  2032   0.236E-02
   1 F= -.19807993E+03 E0= -.19807993E+03  d E =-.110588E-37

CsNbO3, as DFT relaxed it:
P21/c; a 5.116, b 15.921, c 9.132, α 90.0, β 93.3, γ 90.0
Cs 4e 0.115 0.393 0.986
Cs 4e 0.592 0.242 0.203
Nb 4e 0.529 0.502 0.313
Nb 4e 0.040 0.395 0.446
O 4e 0.249 0.400 0.633
O 4e 0.939 0.288 0.455
O 4e 0.824 0.435 0.263
O 4e 0.749 0.465 0.540
O 4e 0.332 0.109 0.825
O 4e 0.390 0.955 0.647
Cs has 6 or 7 O at 2.91–3.43 Å; Nb has 5 O at 1.78–2.08 Å, not counting any longer bonds.

The relaxation of CsNbO3 on the coarser k-mesh, printed by the script:
step   energy/eV  volume/Å³  force/(eV/Å)  pressure/GPa  cycles
   1  -666.95225    754.137        0.0495        -0.543      11
   2  -666.97466    739.143        0.0486         0.326      13
   3  -666.98252    742.656        0.0182         0.007      13

VASP's OSZICAR for CsNbO3, on the final 5×3×2 k-mesh:
       N       E                     dE             d eps       ncg     rms          rms(c)
DAV:   1    -0.667514466140E+03   -0.66751E+03   -0.12780E+01  9176   0.144E+01    0.443E+01
DAV:   2    -0.667008093679E+03    0.50637E+00   -0.23267E+00 10592   0.776E+00    0.186E+01
DAV:   3    -0.667005898219E+03    0.21955E-02   -0.40534E-01 10344   0.348E+00    0.176E+00
DAV:   4    -0.666982713914E+03    0.23184E-01   -0.82173E-02 10336   0.190E+00    0.216E+00
DAV:   5    -0.666984247536E+03   -0.15336E-02   -0.15225E-02 10152   0.501E-01    0.990E-01
DAV:   6    -0.666984425678E+03   -0.17814E-03   -0.43103E-03 10472   0.393E-01    0.219E-01
DAV:   7    -0.666984125728E+03    0.29995E-03   -0.13689E-03 10736   0.222E-01    0.140E-01
DAV:   8    -0.666984113733E+03    0.11996E-04   -0.20821E-04  8944   0.633E-02    0.167E-01
DAV:   9    -0.666984112598E+03    0.11344E-05   -0.11076E-05  5456   0.190E-02
   1 F= -.66698411E+03 E0= -.66698411E+03  d E =-.100835E-12

Cs4V2O7, as DFT relaxed it:
C2/m; a 10.997, b 6.663, c 7.761, α 90.0, β 104.5, γ 90.0
Cs 4i 0.329 0.000 0.298
Cs 2c 0.000 0.000 0.500
Cs 2a 0.000 0.000 0.000
V 4i 0.368 0.000 0.804
O 4i 0.229 0.000 0.859
O 8j 0.381 0.206 0.684
O 2b 0.500 0.000 0.000
Cs has 6 to 10 O at 2.92–3.55 Å; V has 4 O at 1.68–1.82 Å.

The relaxation of Cs4V2O7 on the coarser k-mesh, printed by the script:
step   energy/eV  volume/Å³  force/(eV/Å)  pressure/GPa  cycles
   1  -209.71715    284.611        0.4181        -1.663      10
   2  -209.74334    278.955        0.4102        -1.063      13
   3  -209.76505    274.855        0.0327         0.021      12
   4  -209.76523    275.292        0.0103         0.016      13

VASP's OSZICAR for Cs4V2O7, on the final 4×4×3 k-mesh:
       N       E                     dE             d eps       ncg     rms          rms(c)
DAV:   1    -0.210756582662E+03   -0.21076E+03   -0.45922E+00  4448   0.353E+01    0.756E+00
DAV:   2    -0.210808223505E+03   -0.51641E-01   -0.47816E+00  4400   0.480E+01    0.897E+00
DAV:   3    -0.209754514134E+03    0.10537E+01   -0.15574E+00  4384   0.328E+01    0.177E+00
DAV:   4    -0.209765236251E+03   -0.10722E-01   -0.23506E-01  4392   0.342E+00    0.843E-01
DAV:   5    -0.209766194189E+03   -0.95794E-03   -0.12435E-02  4568   0.139E+00    0.280E-01
DAV:   6    -0.209765263845E+03    0.93034E-03   -0.23703E-03  4472   0.925E-01    0.111E-01
DAV:   7    -0.209765327543E+03   -0.63698E-04   -0.44743E-04  4504   0.172E-01    0.102E-01
DAV:   8    -0.209765321346E+03    0.61969E-05   -0.23162E-05  3328   0.473E-02    0.924E-02
DAV:   9    -0.209765298720E+03    0.22626E-04   -0.54626E-05  3936   0.134E-01    0.284E-02
DAV:  10    -0.209765288793E+03    0.99274E-05   -0.10692E-05  2568   0.769E-02    0.850E-03
DAV:  11    -0.209765288465E+03    0.32783E-06   -0.15260E-05  3144   0.293E-02
   1 F= -.20976529E+03 E0= -.20976529E+03  d E =-.100340E-22

The lowest states of the two searches for Cs10Na2NbVAsPO16, in the potential:
group  atoms  Å³/atom  meV/atom
Pm        32    20.58       0.0
P1        64    20.78       0.8
P1        32    20.80       0.9
P1        32    20.81       0.9
P1        64    20.82       0.9
P1        32    20.59       1.1
Cm        32    20.53       1.2
P1        32    20.52       1.2
P1        32    20.53       1.2
P1        32    20.53       1.2
P1        32    20.65       1.2
Cm        64    20.53       1.5

The lowest of them:
P1; a 8.438, b 8.452, c 9.234, α 90.0, β 90.0, γ 90.6
Cs 0.051 0.519 0.067
Cs 0.760 0.318 0.313
Cs 0.259 0.807 0.820
Cs 0.464 0.103 0.067
Cs 0.759 0.803 0.310
Cs 0.259 0.806 0.313
Cs 0.069 0.121 0.567
Cs 0.760 0.803 0.823
Cs 0.453 0.506 0.567
Cs 0.761 0.318 0.820
Na 0.262 0.319 0.301
Na 0.262 0.319 0.833
Nb 0.519 0.057 0.567
V 0.006 0.569 0.567
As 0.001 0.058 0.067
P 0.513 0.569 0.066
O 0.694 0.540 0.067
O 0.803 0.086 0.067
O 0.089 0.488 0.721
O 0.437 0.494 0.929
O 0.485 0.750 0.067
O 0.032 0.860 0.067
O 0.436 0.494 0.203
O 0.089 0.488 0.413
O 0.482 0.841 0.567
O 0.039 0.769 0.567
O 0.083 0.141 0.216
O 0.431 0.146 0.402
O 0.733 0.092 0.567
O 0.805 0.535 0.567
O 0.431 0.147 0.731
O 0.084 0.142 0.918
Cs has 4 or 8 O at 2.84–3.41 Å; Na has 4 O at 2.26–2.29 Å; Nb has 4 O at 1.84–1.86 Å; V has 4 O at 1.71–1.73 Å; As has 4 O at 1.69 Å; P has 4 O at 1.55 Å.

The lowest states of the two searches for Cs9NaNbVAsPO15, in the potential:
group  atoms  Å³/atom  meV/atom
P1        58    22.91       0.0
P1        58    22.20       0.9
P1        58    22.17       1.2
P1        58    22.89       2.7
P1        58    22.43       2.7
P1        58    22.51       3.9
P1        58    22.36      63.9
P1        58    22.52      69.8
P1        58    22.61      70.0
P1        58    23.09      74.6
P1        58    22.78      75.2
P1        58    22.60      75.3

The lowest of them:
P1; a 10.862, b 11.318, c 12.426, α 107.4, β 107.2, γ 100.6
Cs 0.793 0.318 0.440
Cs 0.570 0.773 0.506
Cs 0.920 0.982 0.871
Cs 0.404 0.335 0.293
Cs 0.826 0.305 0.868
Cs 0.982 0.958 0.317
Cs 0.567 0.204 0.056
Cs 0.508 0.404 0.801
Cs 0.876 0.059 0.583
Cs 0.207 0.611 0.470
Cs 0.229 0.923 0.066
Cs 0.085 0.484 0.774
Cs 0.882 0.685 0.984
Cs 0.417 0.750 0.819
Cs 0.244 0.048 0.721
Cs 0.504 0.110 0.513
Cs 0.964 0.224 0.196
Cs 0.541 0.650 0.155
Na 0.830 0.625 0.426
Na 0.725 0.946 0.047
Nb 0.203 0.310 0.536
Nb 0.171 0.525 0.125
V 0.852 0.523 0.186
V 0.717 0.560 0.655
As 0.000 0.733 0.676
As 0.596 0.992 0.235
P 0.579 0.020 0.766
P 0.187 0.291 0.968
O 0.544 0.149 0.798
O 0.743 0.076 0.238
O 0.940 0.941 0.085
O 0.298 0.197 0.568
O 0.275 0.210 0.003
O 0.723 0.417 0.671
O 0.452 0.907 0.674
O 0.932 0.824 0.606
O 0.891 0.679 0.743
O 0.729 0.465 0.046
O 0.810 0.433 0.263
O 0.640 0.997 0.884
O 0.670 0.544 0.507
O 0.001 0.599 0.573
O 0.148 0.813 0.792
O 0.856 0.676 0.263
O 0.619 0.622 0.721
O 0.686 0.032 0.706
O 0.027 0.243 0.518
O 0.502 0.095 0.260
O 0.270 0.437 0.009
O 0.151 0.637 0.051
O 0.317 0.595 0.264
O 0.279 0.468 0.665
O 0.099 0.319 0.050
O 0.624 0.926 0.343
O 0.520 0.874 0.093
O 0.015 0.515 0.174
O 0.093 0.236 0.836
O 0.209 0.338 0.397
Cs has 3 to 7 O at 2.65–3.54 Å; Na has 4 or 5 O at 2.25–2.51 Å; Nb has 4 O at 1.79–2.12 Å, not counting longer bonds; V has 4 O at 1.66–1.88 Å; As has 4 O at 1.66–1.75 Å; P has 4 O at 1.51–1.59 Å.

The lowest states of the two searches for Cs8Na2NbVAsPO15, in the potential:
group  atoms  Å³/atom  meV/atom
P1        29    21.02       0.0
P1        58    21.05       2.8
P1        58    21.30       3.2
P1        58    21.62       3.7
P1        58    21.32       3.9
P1        58    21.30       4.3
P1        58    21.78      68.2
P1        58    22.28      69.9
P1        58    22.21      71.6
P1        58    22.12      71.7
P1        58    21.75      72.9
P1        58    22.13      74.3

The lowest of them:
P1; a 6.573, b 10.321, c 10.367, α 63.0, β 77.6, γ 79.8
Cs 0.989 0.709 0.430
Cs 0.559 0.799 0.081
Cs 0.157 0.285 0.380
Cs 0.447 0.216 0.939
Cs 0.735 0.374 0.127
Cs 0.048 0.013 0.776
Cs 0.577 0.439 0.524
Cs 0.396 0.667 0.754
Na 0.908 0.647 0.781
Na 0.985 0.026 0.124
Nb 0.630 0.026 0.577
V 0.428 0.949 0.348
As 0.078 0.653 0.103
P 0.972 0.371 0.771
O 0.402 0.988 0.509
O 0.980 0.227 0.913
O 0.647 0.015 0.231
O 0.224 0.030 0.255
O 0.523 0.043 0.746
O 0.995 0.340 0.636
O 0.758 0.461 0.785
O 0.147 0.464 0.751
O 0.828 0.871 0.617
O 0.731 0.198 0.443
O 0.903 0.560 0.249
O 0.317 0.558 0.109
O 0.094 0.817 0.097
O 0.986 0.682 0.951
O 0.444 0.766 0.410
Cs has 6 to 10 O at 2.87–3.59 Å; Na has 4 O at 2.13–2.32 Å; Nb has 4 O at 1.82–1.96 Å; V has 4 O at 1.68–1.85 Å; As has 4 O at 1.69 Å; P has 4 O at 1.53–1.56 Å.

The lowest states of the two searches for Cs11NaNbVAsPO16, in the potential:
group  atoms  Å³/atom  meV/atom
P1        64    21.63       0.0
P1        64    21.64       0.2
P1        32    21.63       0.2
P1        32    21.63       0.2
P1        64    21.63       0.3
P1        64    21.64       0.4
P1        64    21.64       0.4
P1        32    21.63       0.4
P1        64    21.63       0.4
P1        64    21.70       0.5
P1        64    21.63       0.6
P1        64    21.62       0.6

The lowest of them:
P1; a 8.617, b 11.223, c 16.248, α 95.9, β 103.8, γ 111.8
Cs 0.384 0.807 0.854
Cs 0.510 0.662 0.156
Cs 0.507 0.500 0.745
Cs 0.396 0.175 0.848
Cs 0.760 0.747 0.002
Cs 0.609 0.367 0.127
Cs 0.211 0.037 0.031
Cs 0.863 0.446 0.958
Cs 0.110 0.338 0.150
Cs 0.986 0.496 0.753
Cs 0.372 0.618 0.374
Cs 0.894 0.319 0.363
Cs 0.021 0.168 0.664
Cs 0.021 0.000 0.245
Cs 0.904 0.672 0.348
Cs 0.262 0.253 0.505
Cs 0.107 0.859 0.625
Cs 0.704 0.541 0.533
Cs 0.385 0.963 0.461
Cs 0.596 0.832 0.649
Cs 0.487 0.997 0.251
Cs 0.882 0.123 0.873
Na 0.221 0.732 0.020
Na 0.736 0.247 0.528
Nb 0.695 0.064 0.071
Nb 0.814 0.933 0.432
V 0.920 0.803 0.814
V 0.425 0.306 0.316
As 0.185 0.554 0.573
As 0.312 0.435 0.932
P 0.082 0.708 0.173
P 0.583 0.209 0.675
O 0.504 0.905 0.055
O 0.740 0.819 0.833
O 0.251 0.654 0.672
O 0.364 0.540 0.555
O 0.883 0.645 0.162
O 0.193 0.348 0.829
O 0.683 0.265 0.773
O 0.122 0.823 0.124
O 0.017 0.741 0.895
O 0.648 0.166 0.994
O 0.565 0.458 0.310
O 0.851 0.699 0.715
O 0.240 0.344 0.003
O 0.138 0.607 0.132
O 0.525 0.463 0.945
O 0.292 0.580 0.947
O 0.032 0.404 0.571
O 0.243 0.319 0.335
O 0.761 0.162 0.181
O 0.885 0.036 0.056
O 0.384 0.140 0.662
O 0.690 0.846 0.319
O 0.186 0.762 0.270
O 0.620 0.325 0.627
O 0.523 0.246 0.398
O 0.099 0.622 0.496
O 0.064 0.954 0.807
O 0.358 0.202 0.217
O 0.730 0.824 0.504
O 0.649 0.113 0.636
O 0.046 0.964 0.448
O 0.792 0.091 0.454
Cs has 5 to 9 O at 2.84–3.77 Å; Na has 5 O at 2.29–2.50 Å; Nb has 4 O at 1.84–1.87 Å; V has 4 O at 1.71–1.74 Å; As has 4 O at 1.69–1.70 Å; P has 4 O at 1.55–1.56 Å.

The lowest states of the two searches for Cs9Na3NbVAsPO16, in the potential:
group  atoms  Å³/atom  meV/atom
P1        64    19.97       0.0
P1        64    19.96       0.1
P1        64    19.95       0.2
P1        64    19.95       1.2
P1        64    19.97       1.6
P1        64    19.96       1.7
P1        32    19.91       3.4
P1        64    19.91       3.5
P1        32    19.90       4.0
P1        32    20.00       4.2
P1        32    19.98       4.7
P1        64    20.04       5.5

The lowest of them:
P1; a 10.129, b 10.551, c 12.519, α 90.9, β 92.2, γ 106.9
Cs 0.036 0.232 0.143
Cs 0.355 0.868 0.867
Cs 0.471 0.267 0.853
Cs 0.154 0.632 0.118
Cs 0.390 0.399 0.108
Cs 0.584 0.766 0.111
Cs 0.877 0.358 0.872
Cs 0.914 0.726 0.875
Cs 0.639 0.134 0.117
Cs 0.565 0.760 0.622
Cs 0.838 0.357 0.383
Cs 0.929 0.736 0.382
Cs 0.656 0.145 0.626
Cs 0.108 0.098 0.882
Cs 0.084 0.272 0.619
Cs 0.346 0.847 0.374
Cs 0.417 0.232 0.385
Cs 0.149 0.659 0.628
Na 0.433 0.417 0.629
Na 0.554 0.575 0.375
Na 0.554 0.593 0.863
Na 0.947 0.910 0.128
Na 0.942 0.920 0.628
Na 0.072 0.085 0.377
Nb 0.766 0.518 0.125
Nb 0.741 0.978 0.376
V 0.738 0.979 0.872
V 0.262 0.991 0.117
As 0.223 0.479 0.390
As 0.756 0.525 0.624
P 0.250 0.511 0.874
P 0.274 0.025 0.609
O 0.874 0.405 0.118
O 0.659 0.499 0.999
O 0.653 0.476 0.241
O 0.334 0.527 0.290
O 0.876 0.690 0.141
O 0.319 0.504 0.506
O 0.635 0.818 0.863
O 0.111 0.571 0.389
O 0.864 0.429 0.629
O 0.134 0.896 0.031
O 0.655 0.499 0.732
O 0.323 0.492 0.771
O 0.347 0.130 0.050
O 0.362 0.596 0.955
O 0.179 0.376 0.923
O 0.140 0.584 0.851
O 0.378 0.944 0.611
O 0.194 0.007 0.499
O 0.168 0.975 0.696
O 0.841 0.012 0.763
O 0.351 0.175 0.629
O 0.840 0.004 0.989
O 0.134 0.316 0.375
O 0.636 0.084 0.873
O 0.378 0.905 0.147
O 0.645 0.481 0.515
O 0.186 0.029 0.229
O 0.850 0.006 0.258
O 0.848 0.687 0.621
O 0.864 0.028 0.493
O 0.639 0.802 0.383
O 0.625 0.084 0.372
Cs has 4 to 9 O at 2.79–3.67 Å; Na has 4 or 5 O at 2.23–2.64 Å; Nb has 4 O at 1.84–1.86 Å; V has 4 O at 1.71–1.73 Å; As has 4 O at 1.69–1.70 Å; P has 4 O at 1.54–1.56 Å.

The lowest states of the two searches for Cs7NaNbVAsPO14, in the potential:
group  atoms  Å³/atom  meV/atom
Cm        26    20.69       0.0
Cm        26    20.68       0.0
P1        26    20.70       2.1
Cm        26    20.65       4.9
Cm        26    20.65       4.9
P1        52    20.95       5.0
P1        52    21.06       5.1
Cm        26    20.69       5.5
P1        26    20.67       6.4
P1        26    20.98       7.6
P1        26    21.03       7.6
P1        52    21.29       8.4

The lowest of them:
P1; a 6.338, b 6.406, c 15.289, α 86.3, β 90.0, γ 60.4
Cs 0.036 0.991 0.008
Cs 0.053 0.958 0.742
Cs 0.012 0.039 0.253
Cs 0.693 0.678 0.101
Cs 0.356 0.350 0.579
Cs 0.380 0.304 0.912
Cs 0.683 0.696 0.407
Na 0.035 0.993 0.484
Nb 0.352 0.358 0.346
V 0.683 0.697 0.634
As 0.707 0.650 0.857
P 0.387 0.288 0.160
O 0.856 0.350 0.858
O 0.271 0.522 0.213
O 0.189 0.217 0.396
O 0.204 0.655 0.390
O 0.656 0.217 0.396
O 0.872 0.754 0.904
O 0.438 0.754 0.904
O 0.643 0.778 0.750
O 0.840 0.821 0.586
O 0.831 0.401 0.623
O 0.403 0.821 0.586
O 0.195 0.276 0.105
O 0.592 0.275 0.105
O 0.486 0.091 0.238
Cs has 5 to 10 O at 2.79–3.57 Å; Na has 5 O at 2.44–2.51 Å; Nb has 4 O at 1.82–2.16 Å, not counting longer bonds; V has 4 O at 1.67–1.86 Å; As has 4 O at 1.67–1.74 Å; P has 4 O at 1.52–1.58 Å.
